# More states and competing phases in DFT: KH2Pb2AuO4

DFT here is VASP in r²SCAN+rVV10.

S4, as DFT relaxed it:
P21/c; a 8.874, b 5.091, c 16.665, α 90.0, β 121.6, γ 90.0
K 4e 0.814 0.740 0.414
H 4e 0.275 0.737 0.096
H 4e 0.492 0.910 0.240
Pb 4e 0.940 0.243 0.307
Pb 4e 0.298 0.741 0.945
Au 4e 0.636 0.772 0.154
O 4e 0.171 0.738 0.032
O 4e 0.509 0.234 0.285
O 4e 0.024 0.690 0.816
O 4e 0.772 0.692 0.587
K has 6 O at 2.67–3.12 Å; H has 1 O at 0.98 Å; Pb has 3 O at 2.25–2.37 Å; Au has 2 O at 2.02–2.04 Å.

The relaxation of S4 on the coarser k-mesh, printed by the script:
step   energy/eV  volume/Å³  force/(eV/Å)  pressure/GPa  cycles
   1  -838.80072    645.625        0.3985         1.147      12
   2  -838.79125    632.787        0.4037         1.683      13
   3   -838.8843    641.796        0.0481         0.047      12
   4  -838.88742     641.25        0.0087        -0.028      11

VASP's OSZICAR for S4, on the final 5×3×2 k-mesh:
       N       E                     dE             d eps       ncg     rms          rms(c)
DAV:   1    -0.839211588896E+03   -0.83921E+03   -0.77805E+00  8384   0.201E+01    0.378E+00
DAV:   2    -0.838899463856E+03    0.31213E+00   -0.11797E+00  8864   0.109E+01    0.392E+00
DAV:   3    -0.838898735518E+03    0.72834E-03   -0.28380E-01  9368   0.263E+00    0.355E+00
DAV:   4    -0.838929787943E+03   -0.31052E-01   -0.97465E-02  9320   0.332E+00    0.111E+00
DAV:   5    -0.838893281094E+03    0.36507E-01   -0.49943E-02  9264   0.277E+00    0.408E-01
DAV:   6    -0.838894451137E+03   -0.11700E-02   -0.26326E-02  9256   0.531E-01    0.306E-01
DAV:   7    -0.838894853613E+03   -0.40248E-03   -0.12518E-03  8776   0.235E-01    0.243E-01
DAV:   8    -0.838894580854E+03    0.27276E-03   -0.32053E-04  8456   0.200E-01    0.156E-01
DAV:   9    -0.838894389447E+03    0.19141E-03   -0.55851E-04  8400   0.173E-01    0.120E-01
DAV:  10    -0.838894269044E+03    0.12040E-03   -0.21068E-04  8032   0.930E-02    0.697E-02
DAV:  11    -0.838894230162E+03    0.38882E-04   -0.30037E-05  4856   0.452E-02    0.581E-02
DAV:  12    -0.838894210856E+03    0.19306E-04   -0.83056E-05  5440   0.325E-02    0.418E-02
DAV:  13    -0.838894190049E+03    0.20807E-04   -0.14286E-05  3912   0.494E-02    0.325E-02
DAV:  14    -0.838894174756E+03    0.15293E-04   -0.61400E-05  5032   0.578E-02    0.127E-02
DAV:  15    -0.838894181281E+03   -0.65246E-05   -0.68548E-05  4816   0.330E-02
   1 F= -.83889418E+03 E0= -.83889418E+03  d E =-.100651-132

S28, as DFT relaxed it:
P21; a 5.246, b 5.555, c 11.187, α 90.0, β 91.5, γ 90.0
K 2a 0.738 0.281 0.572
H 2a 0.670 0.042 0.381
H 2a 0.292 0.295 0.451
Pb 2a 0.271 0.267 0.190
Pb 2a 0.769 0.782 0.195
Au 2a 0.257 0.765 0.015
O 2a 0.403 0.266 0.384
O 2a 0.783 0.903 0.390
O 2a 0.798 0.362 0.812
O 2a 0.313 0.672 0.843
K has 7 O at 2.63–3.00 Å; H has 1 O at 0.98 Å; Pb has 3 O at 2.25–2.32 Å; Au has 2 O at 2.01–2.04 Å.

The relaxation of S28 on the coarser k-mesh, printed by the script:
step   energy/eV  volume/Å³  force/(eV/Å)  pressure/GPa  cycles
   1  -419.32117    329.353        0.4042          1.38      12
   2  -419.31906    322.799        0.4135         1.697      12
   3  -419.36297    328.793        0.2878          -0.3      13
   4  -419.28174    321.394        0.7543        -0.574      13
   5  -419.35095    324.457        0.2697         0.015      12
   6  -419.37104    325.625        0.1777         0.239      12
   7  -419.37249    325.218        0.1368         0.064      11
   8  -419.37489    325.715        0.0216          0.09      11
   9  -419.37513    325.955        0.0042         0.061      13

VASP's OSZICAR for S28, on the final 5×4×2 k-mesh:
       N       E                     dE             d eps       ncg     rms          rms(c)
DAV:   1    -0.419489562531E+03   -0.41949E+03   -0.35736E+00  6208   0.172E+01    0.238E+00
DAV:   2    -0.419373095860E+03    0.11647E+00   -0.46173E-01  7000   0.793E+00    0.287E+00
DAV:   3    -0.419375363219E+03   -0.22674E-02   -0.76610E-02  6952   0.181E+00    0.246E+00
DAV:   4    -0.419383482795E+03   -0.81196E-02   -0.30355E-02  6856   0.230E+00    0.556E-01
DAV:   5    -0.419374571165E+03    0.89116E-02   -0.18971E-02  7072   0.186E+00    0.259E-01
DAV:   6    -0.419374920334E+03   -0.34917E-03   -0.45393E-03  6768   0.338E-01    0.218E-01
DAV:   7    -0.419375023954E+03   -0.10362E-03   -0.17406E-04  6216   0.112E-01    0.175E-01
DAV:   8    -0.419374900015E+03    0.12394E-03   -0.29436E-04  6792   0.240E-01    0.674E-02
DAV:   9    -0.419374874895E+03    0.25120E-04   -0.91483E-05  5976   0.706E-02    0.357E-02
DAV:  10    -0.419374876573E+03   -0.16775E-05   -0.94463E-06  3592   0.228E-02
   1 F= -.41937488E+03 E0= -.41937488E+03  d E =-.101031E-30

S272, as DFT relaxed it:
P-1; a 5.010, b 5.872, c 10.580, α 97.6, β 90.0, γ 90.7
K 2i 0.250 0.739 0.449
H 2i 0.251 0.601 0.689
H 2i 0.250 0.290 0.497
Pb 2i 0.246 0.284 0.841
Pb 2i 0.253 0.212 0.227
Au 2i 0.249 0.835 0.981
O 2i 0.250 0.439 0.651
O 2i 0.250 0.161 0.428
O 2i 0.278 0.886 0.792
O 2i 0.217 0.821 0.174
K has 7 O at 2.52–3.01 Å; H has 1 O at 0.98 Å; Pb has 3 or 4 O at 2.19–2.77 Å; Au has 2 O at 2.07 Å.

The relaxation of S272 on the coarser k-mesh, printed by the script:
step   energy/eV  volume/Å³  force/(eV/Å)  pressure/GPa  cycles
   1  -419.28171    308.592        0.3958         1.362      14
   2  -419.27261    314.803        0.4021         0.721      13
   3  -419.33195    308.944        0.0562         0.014      13
   4  -419.33034    308.215        0.0623        -0.026      11
   5  -419.33181    308.534        0.0558        -0.079      12
   6  -419.33518    308.263        0.0619        -0.016      12
   7  -419.33592    308.237        0.0304         0.031      10
   8  -419.33669    308.479        0.0103        -0.038      11

VASP's OSZICAR for S272, on the final 5×4×2 k-mesh:
       N       E                     dE             d eps       ncg     rms          rms(c)
DAV:   1    -0.419508848697E+03   -0.41951E+03   -0.38799E+00  7816   0.191E+01    0.254E+00
DAV:   2    -0.419328175851E+03    0.18067E+00   -0.60770E-01  8488   0.992E+00    0.301E+00
DAV:   3    -0.419330124617E+03   -0.19488E-02   -0.13247E-01  8832   0.247E+00    0.264E+00
DAV:   4    -0.419342033172E+03   -0.11909E-01   -0.40859E-02  8536   0.274E+00    0.634E-01
DAV:   5    -0.419328335995E+03    0.13697E-01   -0.23593E-02  8608   0.242E+00    0.238E-01
DAV:   6    -0.419328945952E+03   -0.60996E-03   -0.79578E-03  8248   0.415E-01    0.203E-01
DAV:   7    -0.419329075462E+03   -0.12951E-03   -0.29718E-04  8136   0.139E-01    0.186E-01
DAV:   8    -0.419329020421E+03    0.55041E-04   -0.39297E-05  6328   0.845E-02    0.154E-01
DAV:   9    -0.419328968037E+03    0.52384E-04   -0.21820E-04  9064   0.152E-01    0.122E-01
DAV:  10    -0.419328962191E+03    0.58463E-05   -0.18101E-05  4968   0.440E-02
   1 F= -.41932896E+03 E0= -.41932896E+03  d E =-.199624E-47

S12, as DFT relaxed it:
P1; a 4.775, b 8.784, c 15.236, α 92.1, β 90.5, γ 90.1
K 0.969 0.090 0.890
K 0.477 0.877 0.610
K 0.985 0.564 0.340
K 0.479 0.403 0.159
H 0.846 0.296 0.015
H 0.860 0.987 0.732
H 0.110 0.714 0.498
H 0.359 0.977 0.768
H 0.622 0.673 0.485
H 0.989 0.473 0.115
H 0.355 0.252 0.001
H 0.477 0.494 0.384
Pb 0.988 0.216 0.619
Pb 0.982 0.618 0.710
Pb 0.501 0.748 0.880
Pb 0.483 0.346 0.789
Pb 0.983 0.765 0.093
Pb 0.981 0.128 0.226
Pb 0.482 0.201 0.405
Pb 0.484 0.839 0.273
Au 0.008 0.517 0.933
Au 0.469 0.449 0.566
Au 0.970 0.960 0.435
Au 0.495 0.006 0.064
O 0.491 0.593 0.758
O 0.993 0.698 0.853
O 0.988 0.372 0.741
O 0.486 0.267 0.646
O 0.040 0.013 0.706
O 0.537 0.200 0.999
O 0.543 0.952 0.793
O 0.931 0.768 0.502
O 0.483 0.089 0.268
O 0.988 0.160 0.372
O 0.979 0.878 0.231
O 0.475 0.806 0.126
O 0.978 0.546 0.165
O 0.437 0.621 0.482
O 0.485 0.421 0.334
O 0.033 0.345 0.018
K has 5 or 6 O at 2.66–3.30 Å; H has 1 O at 0.98–0.99 Å; Pb has 4 O at 2.20–2.54 Å; Au has 2 O at 2.01–2.04 Å.

The relaxation of S12 on the coarser k-mesh, printed by the script:
step   energy/eV  volume/Å³  force/(eV/Å)  pressure/GPa  cycles
   1   -838.8559    642.077         0.436          1.17      14
   2  -838.84247    629.304        0.4417         1.688      16
   3  -838.92874    640.652        0.3206         -0.12      14
   4  -838.90631     637.18        0.2183        -0.174      16
   5  -838.93335    638.547        0.2108         0.019      12
   6  -838.93528    638.537        0.0393        -0.015      11

VASP's OSZICAR for S12, on the final 5×3×2 k-mesh:
       N       E                     dE             d eps       ncg     rms          rms(c)
DAV:   1    -0.839066595179E+03   -0.83907E+03   -0.62372E+00 11192   0.166E+01    0.320E+00
DAV:   2    -0.838964006981E+03    0.10259E+00   -0.73347E-01 11528   0.760E+00    0.482E+00
DAV:   3    -0.838970987779E+03   -0.69808E-02   -0.91338E-02 12672   0.173E+00    0.452E+00
DAV:   4    -0.838984322448E+03   -0.13335E-01   -0.47106E-02 12672   0.207E+00    0.287E+00
DAV:   5    -0.838971142318E+03    0.13180E-01   -0.40988E-02 12632   0.138E+00    0.142E+00
DAV:   6    -0.838967539295E+03    0.36030E-02   -0.11845E-02 12008   0.857E-01    0.113E+00
DAV:   7    -0.838967206240E+03    0.33305E-03   -0.14033E-03 11752   0.182E-01    0.106E+00
DAV:   8    -0.838966992200E+03    0.21404E-03   -0.43223E-04 10232   0.175E-01    0.958E-01
DAV:   9    -0.838964267378E+03    0.27248E-02   -0.37419E-03 13072   0.552E-01    0.361E-01
DAV:  10    -0.838963593252E+03    0.67413E-03   -0.19621E-03 12136   0.256E-01    0.258E-01
DAV:  11    -0.838963602482E+03   -0.92304E-05   -0.12047E-04  9344   0.656E-02    0.264E-01
DAV:  12    -0.838963599301E+03    0.31814E-05   -0.52494E-06  5168   0.195E-02
   1 F= -.83896360E+03 E0= -.83896360E+03  d E =-.537279-105

S13, as DFT relaxed it:
P21; a 8.748, b 4.779, c 15.222, α 90.0, β 92.1, γ 90.0
K 2a 0.895 0.023 0.860
K 2a 0.420 0.009 0.409
H 2a 0.730 0.390 0.748
H 2a 0.996 0.151 0.017
H 2a 0.312 0.378 0.265
H 2a 0.512 0.019 0.635
Pb 2a 0.767 0.018 0.130
Pb 2a 0.364 0.023 0.040
Pb 2a 0.218 0.013 0.656
Pb 2a 0.854 0.014 0.524
Au 2a 0.465 0.036 0.817
Au 2a 0.023 0.026 0.315
O 2a 0.388 0.524 0.992
O 2a 0.282 0.022 0.897
O 2a 0.973 0.971 0.044
O 2a 0.783 0.571 0.751
O 2a 0.894 0.503 0.482
O 2a 0.822 0.002 0.377
O 2a 0.438 0.008 0.584
O 2a 0.362 0.564 0.267
K has 5 or 6 O at 2.67–3.24 Å; H has 1 O at 0.98–0.99 Å; Pb has 4 O at 2.20–2.55 Å; Au has 2 O at 2.01–2.04 Å.

The relaxation of S13 on the coarser k-mesh, printed by the script:
step   energy/eV  volume/Å³  force/(eV/Å)  pressure/GPa  cycles
   1  -838.83506    642.899        0.4329         1.158      14
   2  -838.82664    630.115        0.4469         1.673      14
   3  -838.91855    638.482         0.336        -0.019      11
   4  -838.90063    637.876        0.2123        -0.206      14
   5  -838.92458    638.478        0.2168         0.004      11
   6  -838.92568    639.138        0.1369        -0.049      11
   7  -838.92857    638.469        0.0991        -0.103      12
   8  -838.92925    637.273        0.0587        -0.141      12
   9  -838.92237    631.164        0.0586         0.222      14
  10  -838.92932     635.88         0.026        -0.017      11

VASP's OSZICAR for S13, on the final 5×3×2 k-mesh:
       N       E                     dE             d eps       ncg     rms          rms(c)
DAV:   1    -0.839051662551E+03   -0.83905E+03   -0.62030E+00 11016   0.165E+01    0.326E+00
DAV:   2    -0.838959117263E+03    0.92545E-01   -0.71647E-01 11464   0.746E+00    0.502E+00
DAV:   3    -0.838966591856E+03   -0.74746E-02   -0.83428E-02 12576   0.171E+00    0.474E+00
DAV:   4    -0.838975743081E+03   -0.91512E-02   -0.32765E-02 12672   0.175E+00    0.363E+00
DAV:   5    -0.838970352478E+03    0.53906E-02   -0.48473E-02 12368   0.143E+00    0.201E+00
DAV:   6    -0.838965611314E+03    0.47412E-02   -0.10010E-02 12008   0.931E-01    0.172E+00
DAV:   7    -0.838962837411E+03    0.27739E-02   -0.38565E-03 12480   0.348E-01    0.138E+00
DAV:   8    -0.838960950322E+03    0.18871E-02   -0.14771E-03 12416   0.278E-01    0.107E+00
DAV:   9    -0.838959030492E+03    0.19198E-02   -0.24115E-03 12840   0.410E-01    0.648E-01
DAV:  10    -0.838958613458E+03    0.41703E-03   -0.76012E-04 12568   0.167E-01    0.527E-01
DAV:  11    -0.838958368051E+03    0.24541E-03   -0.18774E-04  9912   0.111E-01    0.395E-01
DAV:  12    -0.838958010417E+03    0.35763E-03   -0.85774E-04 11976   0.229E-01    0.137E-01
DAV:  13    -0.838957990789E+03    0.19629E-04   -0.25449E-04 11040   0.869E-02    0.580E-02
DAV:  14    -0.838957986903E+03    0.38860E-05   -0.11747E-05  5536   0.300E-02
   1 F= -.83895799E+03 E0= -.83895799E+03  d E =-.103125E-84

S16, as DFT relaxed it:
P1; a 9.733, b 9.921, c 10.193, α 97.8, β 99.5, γ 98.1
K 0.124 0.846 0.801
K 0.940 0.149 0.167
K 0.765 0.549 0.530
K 0.592 0.850 0.900
K 0.377 0.226 0.190
K 0.329 0.472 0.507
H 0.115 0.282 0.376
H 0.657 0.155 0.167
H 0.144 0.625 0.625
H 0.832 0.826 0.802
H 0.977 0.959 0.984
H 0.389 0.660 0.729
H 0.805 0.334 0.318
H 0.587 0.412 0.320
H 0.637 0.666 0.705
H 0.003 0.452 0.466
H 0.466 0.036 0.006
H 0.220 0.056 0.991
Pb 0.581 0.194 0.513
Pb 0.448 0.838 0.515
Pb 0.202 0.083 0.495
Pb 0.826 0.929 0.558
Pb 0.256 0.859 0.188
Pb 0.117 0.501 0.184
Pb 0.878 0.768 0.144
Pb 0.500 0.615 0.206
Pb 0.932 0.527 0.858
Pb 0.765 0.172 0.839
Pb 0.550 0.437 0.826
Pb 0.149 0.261 0.873
Au 0.951 0.252 0.578
Au 0.072 0.753 0.436
Au 0.628 0.939 0.263
Au 0.744 0.443 0.115
Au 0.293 0.573 0.914
Au 0.406 0.122 0.787
O 0.190 0.234 0.351
O 0.054 0.612 0.560
O 0.964 0.356 0.422
O 0.796 0.781 0.708
O 0.384 0.012 0.409
O 0.649 0.031 0.627
O 0.944 0.140 0.729
O 0.086 0.895 0.309
O 0.886 0.898 0.976
O 0.715 0.320 0.253
O 0.625 0.060 0.119
O 0.515 0.463 0.350
O 0.060 0.674 0.079
O 0.326 0.692 0.300
O 0.625 0.808 0.401
O 0.760 0.569 0.975
O 0.546 0.604 0.694
O 0.380 0.009 0.935
O 0.298 0.672 0.753
O 0.134 0.092 0.005
O 0.725 0.353 0.738
O 0.985 0.356 0.971
O 0.293 0.465 0.071
O 0.417 0.240 0.638
K has 5 to 7 O at 2.61–3.17 Å; H has 1 O at 0.98–0.99 Å; Pb has 4 O at 2.23–2.70 Å; Au has 2 O at 2.01–2.04 Å.

The relaxation of S16 on the coarser k-mesh, printed by the script:
step    energy/eV  volume/Å³  force/(eV/Å)  pressure/GPa  cycles
   1  -1258.23668    957.109        0.4117         1.148      14
   2  -1258.22679     938.09        0.4307         1.686      11
   3  -1258.37581      949.1        0.4398        -0.011      12
   4  -1258.37754    947.875        0.2361        -0.159      12
   5  -1258.39323    949.574        0.1325        -0.035      11
   6  -1258.39109    951.667        0.2977        -0.067      11
   7  -1258.39863    949.492        0.2896        -0.078      11
   8  -1258.39428    949.291        0.5137        -0.062      11
   9  -1258.40028    950.225        0.1171        -0.078      11
  10  -1258.40156    949.365        0.1854        -0.078      11
  11  -1258.40373    948.755        0.0484        -0.086      12
  12  -1258.40372    948.233        0.0751        -0.048      12
  13  -1258.40423    948.548        0.0102        -0.023      13

VASP's OSZICAR for S16, on the final 3×3×3 k-mesh:
       N       E                     dE             d eps       ncg     rms          rms(c)
DAV:   1    -0.125842034583E+04   -0.12584E+04   -0.84696E+00 12585   0.166E+01    0.619E+00
DAV:   2    -0.125841302582E+04    0.73200E-02   -0.11186E+00 16245   0.600E+00    0.539E+00
DAV:   3    -0.125840590940E+04    0.71164E-02   -0.13547E-01 16350   0.249E+00    0.272E+00
DAV:   4    -0.125840913107E+04   -0.32217E-02   -0.26766E-02 16455   0.835E-01    0.305E-01
DAV:   5    -0.125840864183E+04    0.48923E-03   -0.23595E-03 16995   0.389E-01    0.155E-01
DAV:   6    -0.125840869553E+04   -0.53691E-04   -0.69503E-04 15375   0.120E-01    0.735E-02
DAV:   7    -0.125840871449E+04   -0.18969E-04   -0.43494E-05  9090   0.605E-02    0.245E-02
DAV:   8    -0.125840872012E+04   -0.56273E-05   -0.23447E-05  7185   0.348E-02
   1 F= -.12584087E+04 E0= -.12584087E+04  d E =-.779545E-26

S43, as DFT relaxed it:
P21; a 13.019, b 5.629, c 14.656, α 90.0, β 114.5, γ 90.0
K 2a 0.032 0.900 0.085
K 2a 0.675 0.449 0.621
K 2a 0.710 0.933 0.789
H 2a 0.537 0.738 0.455
H 2a 0.630 0.991 0.580
H 2a 0.019 0.361 0.156
H 2a 0.161 0.271 0.297
H 2a 0.134 0.739 0.981
H 2a 0.260 0.864 0.128
Pb 2a 0.804 0.973 0.504
Pb 2a 0.619 0.495 0.343
Pb 2a 0.018 0.998 0.334
Pb 2a 0.843 0.488 0.189
Pb 2a 0.463 0.956 0.150
Pb 2a 0.299 0.483 0.975
Au 2a 0.902 0.476 0.430
Au 2a 0.738 0.984 0.265
Au 2a 0.567 0.457 0.098
O 2a 0.710 0.946 0.606
O 2a 0.509 0.582 0.429
O 2a 0.958 0.457 0.107
O 2a 0.115 0.152 0.249
O 2a 0.826 0.086 0.184
O 2a 0.987 0.384 0.348
O 2a 0.817 0.572 0.515
O 2a 0.651 0.885 0.347
O 2a 0.310 0.955 0.187
O 2a 0.172 0.617 0.032
O 2a 0.523 0.057 0.823
O 2a 0.654 0.367 0.017
K has 5 to 7 O at 2.61–3.02 Å; H has 1 O at 0.97–0.99 Å; Pb has 3 or 4 O at 2.23–2.60 Å; Au has 2 O at 2.02–2.04 Å.

The relaxation of S43 on the coarser k-mesh, printed by the script:
step    energy/eV  volume/Å³  force/(eV/Å)  pressure/GPa  cycles
   1  -1257.92127    983.619        0.4255         1.173      15
   2  -1257.89467    964.055        0.4345         1.727      11
   3   -1258.0586    981.555        0.3346        -0.081      12
   4  -1258.04241    977.716        0.2312        -0.258      12
   5  -1258.07318    978.501        0.2462         0.014      11
   6  -1258.07666    979.303        0.1837        -0.056      11
   7  -1258.07903    979.878        0.1651        -0.127      11
   8  -1258.07978    979.044        0.1878        -0.101      11
   9  -1258.08157    977.732        0.0524        -0.087      12
  10  -1258.08232    976.623        0.0728        -0.061      12
  11  -1258.08212    976.687        0.0972        -0.066      12
  12  -1258.08252    977.223        0.0908        -0.048      12
  13  -1258.08208     978.08        0.1066        -0.062      12
  14  -1258.08232    978.438        0.0994        -0.057      12
  15  -1258.08234    979.181        0.0809        -0.093      12
  16  -1258.08281    978.397        0.0475        -0.185      13
  17  -1258.05558     967.89        0.8057         0.149      13
  18  -1258.08293    976.384        0.0574        -0.054      11
  19  -1258.08303    976.337        0.0451        -0.037      13
  20  -1258.08313    977.218        0.0352        -0.076      14

VASP's OSZICAR for S43, on the final 4×2×2 k-mesh:
       N       E                     dE             d eps       ncg     rms          rms(c)
DAV:   1    -0.125809972952E+04   -0.12581E+04   -0.93597E+00 10550   0.170E+01    0.659E+00
DAV:   2    -0.125805429095E+04    0.45439E-01   -0.11545E+00 13650   0.722E+00    0.647E+00
DAV:   3    -0.125805329793E+04    0.99302E-03   -0.11924E-01 13860   0.174E+00    0.457E+00
DAV:   4    -0.125805696486E+04   -0.36669E-02   -0.34999E-02 13800   0.134E+00    0.497E-01
DAV:   5    -0.125805506752E+04    0.18973E-02   -0.88957E-03 13540   0.758E-01    0.286E-01
DAV:   6    -0.125805505473E+04    0.12795E-04   -0.23339E-03 14020   0.191E-01    0.205E-01
DAV:   7    -0.125805513368E+04   -0.78950E-04   -0.22010E-04 11240   0.121E-01    0.112E-01
DAV:   8    -0.125805509162E+04    0.42056E-04   -0.17624E-04 11340   0.114E-01    0.248E-02
DAV:   9    -0.125805509140E+04    0.22094E-06   -0.40000E-05  6700   0.377E-02
   1 F= -.12580551E+04 E0= -.12580551E+04  d E =-.879057E-40

S68, as DFT relaxed it:
P21; a 5.326, b 5.463, c 11.142, α 90.0, β 90.6, γ 90.0
K 2a 0.241 0.726 0.067
H 2a 0.474 0.836 0.877
H 2a 0.720 0.673 0.038
Pb 2a 0.739 0.742 0.688
Pb 2a 0.244 0.231 0.701
Au 2a 0.747 0.249 0.517
O 2a 0.625 0.733 0.884
O 2a 0.233 0.080 0.890
O 2a 0.181 0.653 0.309
O 2a 0.673 0.340 0.345
K has 7 O at 2.69–2.95 Å; H has 1 O at 0.98 Å; Pb has 3 O at 2.24–2.30 Å; Au has 2 O at 2.01–2.04 Å.

The relaxation of S68 on the coarser k-mesh, printed by the script:
step   energy/eV  volume/Å³  force/(eV/Å)  pressure/GPa  cycles
   1  -419.30824    326.589        0.4075         1.173      14
   2   -419.3045    320.089        0.4113         1.693      13
   3  -419.35147     325.63        0.1774        -0.184      13
   4  -419.33472    322.226        0.1622        -0.175      12
   5  -419.35735    324.323        0.1279         0.043      11
   6  -419.35808    324.381        0.0315        -0.035      12
   7  -419.35817    324.138        0.0167        -0.041      14

VASP's OSZICAR for S68, on the final 5×4×2 k-mesh:
       N       E                     dE             d eps       ncg     rms          rms(c)
DAV:   1    -0.419451542049E+03   -0.41945E+03   -0.34945E+00  6056   0.167E+01    0.275E+00
DAV:   2    -0.419357141122E+03    0.94401E-01   -0.42369E-01  6904   0.796E+00    0.316E+00
DAV:   3    -0.419359382606E+03   -0.22415E-02   -0.65625E-02  6952   0.182E+00    0.263E+00
DAV:   4    -0.419366461901E+03   -0.70793E-02   -0.28793E-02  6912   0.221E+00    0.558E-01
DAV:   5    -0.419358836171E+03    0.76257E-02   -0.18250E-02  7088   0.175E+00    0.276E-01
DAV:   6    -0.419359153239E+03   -0.31707E-03   -0.38583E-03  6608   0.327E-01    0.230E-01
DAV:   7    -0.419359264149E+03   -0.11091E-03   -0.15831E-04  6264   0.118E-01    0.162E-01
DAV:   8    -0.419359155730E+03    0.10842E-03   -0.24881E-04  6792   0.223E-01    0.454E-02
DAV:   9    -0.419359135213E+03    0.20516E-04   -0.93006E-05  5672   0.723E-02    0.235E-02
DAV:  10    -0.419359136116E+03   -0.90264E-06   -0.98938E-06  3520   0.253E-02
   1 F= -.41935914E+03 E0= -.41935914E+03  d E =-.310707E-33

S73, as DFT relaxed it:
P21; a 4.831, b 5.605, c 12.010, α 90.0, β 95.5, γ 90.0
K 2a 0.185 0.921 0.068
H 2a 0.183 0.759 0.865
H 2a 0.668 0.875 0.881
Pb 2a 0.793 0.971 0.677
Pb 2a 0.297 0.484 0.699
Au 2a 0.754 0.463 0.514
O 2a 0.846 0.950 0.870
O 2a 0.336 0.644 0.875
O 2a 0.204 0.066 0.321
O 2a 0.712 0.368 0.351
K has 7 O at 2.66–3.13 Å; H has 1 O at 0.98 Å; Pb has 4 O at 2.23–2.51 Å; Au has 2 O at 2.02–2.05 Å.

The relaxation of S73 on the coarser k-mesh, printed by the script:
step   energy/eV  volume/Å³  force/(eV/Å)  pressure/GPa  cycles
   1  -419.31624    325.334        0.3891         1.365      10
   2  -419.30401    331.882        0.3784         0.583      13
   3  -419.35656    325.562        0.2443        -0.117      12
   4  -419.32049    324.186        0.4956        -0.596      12
   5  -419.35992    325.096        0.2982        -0.119      11
   6  -419.37103     323.58        0.2183         0.215      12
   7  -419.37524    323.951        0.0534         0.084      11
   8  -419.37606    324.098         0.022        -0.001      12
   9  -419.37621    323.759        0.0201         0.016      13

VASP's OSZICAR for S73, on the final 5×4×2 k-mesh:
       N       E                     dE             d eps       ncg     rms          rms(c)
DAV:   1    -0.423838384259E+03   -0.42384E+03   -0.22220E+01  6768   0.757E+01    0.207E+01
DAV:   2    -0.419417932126E+03    0.44205E+01   -0.10316E+01  6896   0.397E+01    0.433E+00
DAV:   3    -0.419460848317E+03   -0.42916E-01   -0.19102E+00  6640   0.747E+00    0.189E+00
DAV:   4    -0.419386660398E+03    0.74188E-01   -0.21983E-01  6784   0.410E+00    0.207E+00
DAV:   5    -0.419370290954E+03    0.16369E-01   -0.43672E-02  7248   0.170E+00    0.108E+00
DAV:   6    -0.419369409682E+03    0.88127E-03   -0.28736E-02  7096   0.166E+00    0.293E-01
DAV:   7    -0.419368978465E+03    0.43122E-03   -0.47425E-03  6896   0.774E-01    0.102E-01
DAV:   8    -0.419368990247E+03   -0.11783E-04   -0.16002E-03  6944   0.286E-01    0.459E-02
DAV:   9    -0.419369023606E+03   -0.33359E-04   -0.16809E-04  6952   0.147E-01    0.249E-02
DAV:  10    -0.419369037500E+03   -0.13894E-04   -0.37363E-05  4928   0.466E-02    0.156E-02
DAV:  11    -0.419369039100E+03   -0.16001E-05   -0.47263E-06  3304   0.378E-02
   1 F= -.41936904E+03 E0= -.41936904E+03  d E =-.931987E-25

S6, as DFT relaxed it:
P21; a 8.430, b 5.035, c 8.433, α 90.0, β 116.3, γ 90.0
K 2a 0.812 0.740 0.489
H 2a 0.270 0.731 0.588
H 2a 0.515 0.357 0.492
Pb 2a 0.941 0.229 0.828
Pb 2a 0.298 0.738 0.910
Au 2a 0.631 0.736 0.822
O 2a 0.167 0.742 0.612
O 2a 0.519 0.183 0.440
O 2a 0.024 0.786 0.894
O 2a 0.769 0.783 0.089
K has 6 O at 2.68–3.21 Å; H has 1 O at 0.98 Å; Pb has 3 O at 2.24–2.36 Å; Au has 2 O at 2.02–2.04 Å.

The relaxation of S6 on the coarser k-mesh, printed by the script:
step   energy/eV  volume/Å³  force/(eV/Å)  pressure/GPa  cycles
   1  -419.39957    322.738        0.3948          1.16       8
   2  -419.39432     316.32        0.4059         1.704      11
   3  -419.44373    320.886        0.0447         0.002      12
   4  -419.44408    320.863        0.0482        -0.068      11
   5  -419.44511    320.932        0.0162        -0.059      10

VASP's OSZICAR for S6, on the final 5×3×3 k-mesh:
       N       E                     dE             d eps       ncg     rms          rms(c)
DAV:   1    -0.419450411896E+03   -0.41945E+03   -0.30040E+00  4872   0.162E+01    0.301E+00
DAV:   2    -0.419446755097E+03    0.36568E-02   -0.32121E-01  5904   0.502E+00    0.290E+00
DAV:   3    -0.419445004914E+03    0.17502E-02   -0.28291E-02  5936   0.166E+00    0.183E+00
DAV:   4    -0.419445995105E+03   -0.99019E-03   -0.66400E-03  5856   0.816E-01    0.181E-01
DAV:   5    -0.419446083759E+03   -0.88654E-04   -0.84319E-04  5984   0.329E-01    0.111E-01
DAV:   6    -0.419446104019E+03   -0.20260E-04   -0.14000E-04  6040   0.101E-01    0.510E-02
DAV:   7    -0.419446101333E+03    0.26857E-05   -0.12996E-05  3272   0.498E-02
   1 F= -.41944610E+03 E0= -.41944610E+03  d E =-.517429E-35

S10, as DFT relaxed it:
P1; a 5.066, b 8.880, c 14.244, α 89.5, β 87.8, γ 88.3
K 0.271 0.650 0.164
K 0.720 0.348 0.838
K 0.246 0.148 0.663
K 0.725 0.848 0.339
H 0.222 0.426 0.846
H 0.902 0.493 0.014
H 0.401 0.499 0.991
H 0.763 0.571 0.157
H 0.220 0.929 0.347
H 0.876 0.997 0.513
H 0.380 0.998 0.490
H 0.739 0.068 0.657
Pb 0.763 0.883 0.058
Pb 0.218 0.115 0.946
Pb 0.222 0.600 0.696
Pb 0.764 0.396 0.307
Pb 0.732 0.382 0.558
Pb 0.228 0.616 0.445
Pb 0.231 0.101 0.196
Pb 0.745 0.897 0.808
Au 0.256 0.726 0.906
Au 0.715 0.271 0.098
Au 0.262 0.230 0.405
Au 0.733 0.768 0.598
O 0.223 0.386 0.782
O 0.721 0.479 0.039
O 0.227 0.519 0.964
O 0.770 0.611 0.221
O 0.288 0.457 0.567
O 0.796 0.540 0.436
O 0.310 0.432 0.339
O 0.767 0.564 0.664
O 0.227 0.888 0.283
O 0.698 0.975 0.538
O 0.207 0.025 0.465
O 0.745 0.109 0.721
O 0.207 0.954 0.068
O 0.772 0.044 0.935
O 0.286 0.931 0.840
O 0.692 0.067 0.164
K has 6 or 7 O at 2.67–3.19 Å; H has 1 O at 0.98 Å; Pb has 3 O at 2.24–2.40 Å; Au has 2 O at 2.02–2.04 Å.

The relaxation of S10 on the coarser k-mesh, printed by the script:
step   energy/eV  volume/Å³  force/(eV/Å)  pressure/GPa  cycles
   1  -838.75882    644.952         0.418         1.149      15
   2  -838.75151    632.131        0.4302         1.696      12
   3  -838.84779    640.522        0.0542        -0.003      12
   4  -838.84943    639.892        0.0255        -0.066      11

VASP's OSZICAR for S10, on the final 5×3×2 k-mesh:
       N       E                     dE             d eps       ncg     rms          rms(c)
DAV:   1    -0.839159355364E+03   -0.83916E+03   -0.73919E+00 11208   0.199E+01    0.369E+00
DAV:   2    -0.838866693215E+03    0.29266E+00   -0.11505E+00 11800   0.106E+01    0.379E+00
DAV:   3    -0.838864131166E+03    0.25620E-02   -0.26416E-01 12504   0.261E+00    0.345E+00
DAV:   4    -0.838894321151E+03   -0.30190E-01   -0.95343E-02 12464   0.323E+00    0.111E+00
DAV:   5    -0.838858286703E+03    0.36034E-01   -0.50844E-02 12384   0.279E+00    0.416E-01
DAV:   6    -0.838859708765E+03   -0.14221E-02   -0.27333E-02 12384   0.543E-01    0.329E-01
DAV:   7    -0.838860114992E+03   -0.40623E-03   -0.14020E-03 11752   0.273E-01    0.250E-01
DAV:   8    -0.838860030206E+03    0.84786E-04   -0.34627E-04 11000   0.148E-01    0.161E-01
DAV:   9    -0.838859753754E+03    0.27645E-03   -0.48591E-04 10880   0.183E-01    0.127E-01
DAV:  10    -0.838859597155E+03    0.15660E-03   -0.34533E-04 11376   0.116E-01    0.619E-02
DAV:  11    -0.838859576119E+03    0.21036E-04   -0.35714E-05  6736   0.406E-02    0.549E-02
DAV:  12    -0.838859570303E+03    0.58162E-05   -0.39738E-05  6576   0.245E-02
   1 F= -.83885957E+03 E0= -.83885957E+03  d E =-.150495E-19

S11, as DFT relaxed it:
P1; a 5.156, b 8.243, c 8.435, α 63.6, β 85.4, γ 88.2
K 0.443 0.240 0.697
K 0.008 0.269 0.323
H 0.304 0.265 0.020
H 0.505 0.331 0.233
H 0.806 0.233 0.007
H 0.950 0.176 0.784
Pb 0.496 0.657 0.216
Pb 0.503 0.928 0.447
Pb 0.956 0.851 0.802
Pb 0.949 0.580 0.572
Au 0.442 0.582 0.876
Au 0.008 0.926 0.142
O 0.930 0.872 0.528
O 0.407 0.856 0.735
O 0.522 0.636 0.490
O 0.046 0.653 0.283
O 0.507 0.352 0.338
O 0.987 0.197 0.995
O 0.946 0.155 0.678
O 0.476 0.312 0.020
K has 6 O at 2.66–3.09 Å; H has 1 O at 0.98 Å; Pb has 3 O at 2.25–2.35 Å; Au has 2 O at 2.02–2.04 Å.

The relaxation of S11 on the coarser k-mesh, printed by the script:
step   energy/eV  volume/Å³  force/(eV/Å)  pressure/GPa  cycles
   1  -419.37153    322.193        0.4083         1.149      10
   2  -419.36684     315.79        0.4227         1.725      11
   3  -419.41452    319.753        0.0489         0.044      12
   4  -419.41552    320.089        0.0354        -0.062      10
   5    -419.416    320.244        0.0202        -0.076      11
   6  -419.41619    320.148        0.0089        -0.083      12

VASP's OSZICAR for S11, on the final 5×3×3 k-mesh:
       N       E                     dE             d eps       ncg     rms          rms(c)
DAV:   1    -0.419421176415E+03   -0.41942E+03   -0.29805E+00  7448   0.170E+01    0.433E+00
DAV:   2    -0.419419164699E+03    0.20117E-02   -0.26584E-01  9024   0.482E+00    0.243E+00
DAV:   3    -0.419420758146E+03   -0.15934E-02   -0.46335E-02  9208   0.214E+00    0.550E-01
DAV:   4    -0.419420860072E+03   -0.10193E-03   -0.41839E-03  9416   0.737E-01    0.156E-01
DAV:   5    -0.419420943328E+03   -0.83255E-04   -0.11062E-03  9336   0.239E-01    0.994E-02
DAV:   6    -0.419420983511E+03   -0.40183E-04   -0.22049E-04  9304   0.166E-01    0.340E-02
DAV:   7    -0.419420969727E+03    0.13784E-04   -0.48814E-05  7192   0.920E-02    0.137E-02
DAV:   8    -0.419420968352E+03    0.13752E-05   -0.24984E-05  5784   0.492E-02
   1 F= -.41942097E+03 E0= -.41942097E+03  d E =-.261467E-44
